# More states and competing phases in DFT: Sn5PbCO4

DFT here is VASP in r²SCAN+rVV10.

S3016, as DFT relaxed it:
P21/c; a 10.081, b 12.075, c 6.714, α 90.0, β 100.6, γ 90.0
Sn 4e 0.601 0.086 0.148
Sn 4e 0.601 0.415 0.158
Sn 4e 0.888 0.923 0.999
Sn 4e 0.893 0.581 0.954
Sn 4e 0.178 0.730 0.037
Pb 4e 0.286 0.271 0.822
C 4e 0.682 0.250 0.175
O 4e 0.462 0.419 0.867
O 4e 0.263 0.553 0.063
O 4e 0.266 0.955 0.058
O 4e 0.538 0.919 0.137
Sn has 1 to 6 C/O at 2.10–2.30 Å; Pb has 2 O at 2.50–2.88 Å.

The relaxation of S3016 on the coarser k-mesh, printed by the script:
step   energy/eV  volume/Å³  force/(eV/Å)  pressure/GPa  cycles
   1  -872.37127    778.046        0.5549         1.817      20
   2  -872.39218    793.711        0.5451          0.42      14
   3  -872.64112    791.272        0.3523         0.287      12
   4  -872.84521    787.673        0.2273         0.194      29
   5  -872.87509    790.923        0.1299         0.168      13
   6  -872.89675    794.539        0.0945        -0.099      15
   7  -872.90704    793.533        0.0766        -0.011      12
   8  -872.91049    793.375        0.0379         0.001      16
   9  -872.93383    793.375        0.3675         0.324      12
  10  -872.92801    809.348        0.3632        -1.046      15
  11  -873.07732    795.995        0.1928         0.187      14
  12  -873.14357    796.634        0.1179         0.274      13
  13  -872.75193    796.634        0.3319         0.048      16
  14  -872.71572    780.803        0.3313         1.418      14
  15   -872.8496    795.698         0.225         0.117      13
  16  -872.89297    793.939        0.0951        -0.193      13
  17  -872.90878    793.137        0.0498         0.064      12
  18  -872.91178    794.236        0.0323         -0.04      16
  19  -872.93531    794.236        0.3715         0.233      15
  20  -872.92283    810.226        0.3626        -1.131      15
  21  -873.08223    796.028        0.2092         0.175      14
  22  -873.15988    798.067        0.1052         0.174      15
  23  -873.17721    802.946        0.0485         0.004      13
  24  -873.17983    803.405        0.0386        -0.085      16

VASP's OSZICAR for S3016, on the final 4×3×2 k-mesh:
       N       E                     dE             d eps       ncg     rms          rms(c)
DAV:   1    -0.877192375170E+03   -0.87719E+03   -0.29347E+01 14913   0.624E+01    0.132E+01
DAV:   2    -0.872766942303E+03    0.44254E+01   -0.10838E+01 14238   0.676E+01    0.288E+00
DAV:   3    -0.873178589321E+03   -0.41165E+00   -0.68608E+00 15588   0.150E+01    0.221E+00
DAV:   4    -0.873162978008E+03    0.15611E-01   -0.74225E-01 15597   0.971E+00    0.172E+00
DAV:   5    -0.873178235372E+03   -0.15257E-01   -0.11357E-01 15525   0.237E+00    0.151E+00
DAV:   6    -0.873182752056E+03   -0.45167E-02   -0.32349E-02 15237   0.250E+00    0.928E-01
DAV:   7    -0.873180706882E+03    0.20452E-02   -0.38689E-02 14949   0.262E+00    0.407E-01
DAV:   8    -0.873180893276E+03   -0.18639E-03   -0.14267E-02 15255   0.142E+00    0.330E-01
DAV:   9    -0.873181208650E+03   -0.31537E-03   -0.31817E-03 15372   0.390E-01    0.301E-01
DAV:  10    -0.873181256956E+03   -0.48306E-04   -0.53852E-04 11313   0.165E-01    0.309E-01
DAV:  11    -0.873181308717E+03   -0.51761E-04   -0.19374E-04  9855   0.146E-01    0.328E-01
DAV:  12    -0.873181805113E+03   -0.49640E-03   -0.19584E-03 12330   0.480E-01    0.317E-01
DAV:  13    -0.873182893319E+03   -0.10882E-02   -0.34940E-03 14454   0.482E-01    0.420E-01
DAV:  14    -0.873182460424E+03    0.43290E-03   -0.72108E-04 11907   0.267E-01    0.389E-01
DAV:  15    -0.873182309029E+03    0.15140E-03   -0.88435E-05  8037   0.135E-01    0.385E-01
DAV:  16    -0.873181857522E+03    0.45151E-03   -0.17474E-04  9576   0.153E-01    0.344E-01
DAV:  17    -0.873181713312E+03    0.14421E-03   -0.18831E-04 10494   0.985E-02    0.313E-01
DAV:  18    -0.873181726559E+03   -0.13247E-04   -0.14089E-05  5706   0.533E-02    0.316E-01
DAV:  19    -0.873181690197E+03    0.36362E-04   -0.14586E-05  6075   0.357E-02    0.311E-01
DAV:  20    -0.873181705344E+03   -0.15147E-04   -0.60208E-06  5445   0.381E-02    0.312E-01
DAV:  21    -0.873181728181E+03   -0.22837E-04   -0.33229E-06  5445   0.321E-02    0.314E-01
DAV:  22    -0.873181463380E+03    0.26480E-03   -0.66595E-05  7110   0.101E-01    0.275E-01
DAV:  23    -0.873181191214E+03    0.27217E-03   -0.23318E-04  9576   0.966E-02    0.220E-01
DAV:  24    -0.873180878765E+03    0.31245E-03   -0.32815E-04 10593   0.119E-01    0.137E-01
DAV:  25    -0.873180728410E+03    0.15035E-03   -0.45701E-04 10881   0.128E-01    0.783E-02
DAV:  26    -0.873180720285E+03    0.81246E-05   -0.14577E-04 10647   0.916E-02    0.735E-02
DAV:  27    -0.873180712189E+03    0.80958E-05   -0.56906E-06  5283   0.565E-02
   1 F= -.87318071E+03 E0= -.87318071E+03  d E =-.145626E-08

Further known sources of error: an incomplete relaxation; the mesh of k-points or wave vectors.
